# Inelastic neutron scattering: Th4Sc2Pd2O13, polymorph S3

The nominal charges in Th4Sc2Pd2O13 are Th +4, Sc +3, Pd +2 and O -2.

Inelastic neutron scattering of polymorph S3: peaks of a powder's coherent one-phonon spectrum at 20 K, from PET-OMat's phonons, averaged over Q from 2 to 10 1/Å
A peak is a bin, 1.06 meV wide, that stands over three combined standard errors above the dip between it and any higher one. The search starts after the first bin that lies wholly above 0.1 THz, and at most the ten highest are listed.
| Energy (meV) | THz | S (fm² per meV and atom) | Standard error of S over ten batches of directions |
| --- | --- | --- | --- |
| 11.1 | 2.69 | 0.1170 | ±0.0022 |
| 17.5 | 4.22 | 0.0728 | ±0.0017 |
| 19.6 | 4.73 | 0.0805 | ±0.0013 |
| 31.2 | 7.55 | 0.0877 | ±0.0012 |
| 34.4 | 8.31 | 0.0895 | ±0.0018 |
| 43.9 | 10.62 | 0.0599 | ±0.0014 |
| 50.3 | 12.15 | 0.0633 | ±0.0014 |
| 56.6 | 13.69 | 0.0382 | ±0.0011 |
| 60.8 | 14.71 | 0.0276 | ±0.0007 |
| 72.5 | 17.52 | 0.0271 | ±0.0004 |

Limits and warnings
The bars cover the sampling alone. Incoherent scattering, absorption, scattering by several phonons and the modes' widths are left out, as is which Q and E an instrument can reach.
No separate long-range electric term is added to the phonons, so the splitting of longitudinal from transverse optical modes is missing at Γ and rough near it.

Potential
The potential here is PET-OMat (pet-omat-s v1.0.0), an open one that learned PBE and covers these elements. It has no spin–orbit coupling, and no bar covers that. Th is given a mass of 232.04, and the heat and damage of radioactive decay are left out.

Wall time and hardware
The phonons, the pair distributions and the neutron spectra together, in PET-OMat, for S3 (42 atoms in the cell): 169 s on 60 CPU cores, of which the potential used 32.
